# The study of a defect in HSE06 for S1: Rb3Sb5Br28

Its self-consistent runs, the preliminary ones and those for corrections included. Energies and band edges depend on the cutoff and k-points, and different programs and functionals share no zero. A gap that is reported also takes in k-points off these meshes
| Program | Functional | Cutoff (eV) | Cell | Å³/atom | k-points | Energy (eV) | Band edges on its mesh (eV) | Pressure (GPa) | Largest force (eV/Å) |
| --- | --- | --- | --- | --- | --- | --- | --- | --- | --- |
| Our DFT code | r2scan+rvv10 | 500 | Rb3Sb5Br28 | 34.607 | 6 | −120502.97226 | 2.0289 2.9334 | −0.076 | 0.0522 |
| Our DFT code | r2scan+rvv10 | 500 | Rb3Sb5Br28 | 34.430 | 14 | −120502.97890 | 2.1041 2.9796 | 0.000 | 0.0007 |
| Our DFT code | r2scan+rvv10 | 500 | Rb3Sb5Br28 | 34.430 | 19 | −120502.97893 | 2.1042 2.9796 | 0.000 | 0.0006 |
| Our DFT code | r2scan (the frozen core as stored) | 500 | Rb3Sb5Br28 | 34.430 | 6 | −120556.29618 | 2.1110 2.9909 | 0.664 | 0.0464 |
| Our DFT code | r2scan (the frozen core as stored) | 500 | Rb3Sb5Br28 | 34.430 | 19 | −120556.29749 | 2.1101 2.9912 | 0.664 | 0.0458 |
| Our DFT code | r2scan (the frozen core as stored) | 500 | Rb3Sb5Br28 | 34.430 | 19 | −120556.29749 | 2.1101 2.9912 |  |  |
| Our DFT code | hse06 (the frozen core as stored) | 500 | Rb3Sb5Br28 | 34.430 | 3 | −120257.20866 | 1.6385 3.1723 |  |  |
| Our DFT code | r2scan (the frozen core as stored) | 500 | Rb3Sb5Br28 | 34.430 | 14 | −120556.29747 | 2.1101 2.9912 | 0.664 | 0.0458 |
| VASP | r2scan | 330 | Rb3Sb5Br28 | 34.430 | 14 | −568.05166 |  | 0.649 | 0.0379 |
| VASP | r2scan+rvv10 | 330 | Rb3Sb5Br28 | 34.430 | 14 | −560.60924 |  | 0.078 | 0.0676 |
| Our DFT code | r2scan | 500 | Rb3Sb5Br28 | 34.430 | 6 | −120556.30904 | 2.1173 2.9985 | 0.680 | 0.0413 |
| Our DFT code | r2scan | 500 | Rb3Sb5Br28 | 34.430 | 19 | −120556.31035 | 2.1164 2.9988 | 0.681 | 0.0407 |
| Our DFT code | r2scan | 500 | Rb3Sb5Br28 | 34.430 | 14 | −120556.31033 | 2.1164 2.9988 |  |  |

Its other runs
| Program | Run | Functional | Cutoff or basis | Atoms | k-mesh | Charge | Energy (eV) | Levels round the gap (eV) |
| --- | --- | --- | --- | --- | --- | --- | --- | --- |
| VASP | supercell | pbesol | 300 eV | 72 | one point |  | −200.03276 | −0.179 −0.111 0.579 0.777 |
| VASP | supercell | pbesol | 300 eV | 71 | one point | -1 | −194.71569 | −0.152 −0.082 0.521 0.728 |
| VASP | supercell | pbesol | 300 eV | 71 | one point | -1 | −194.70942 | −0.216 −0.172 0.537 0.763 |
| VASP | supercell | pbesol | 300 eV | 71 | one point | -1 | −194.76468 | −0.211 −0.190 0.512 0.711 |
| VASP | supercell | pbesol | 300 eV | 71 | one point | -1 | −194.76417 | −0.214 −0.189 0.515 0.717 |
| VASP | supercell | pbesol | 300 eV | 71 | one point | -1 | −194.76662 | −0.221 −0.187 0.515 0.716 |
| VASP | supercell | pbesol | 300 eV | 71 | one point | +1 | −194.74627 | −0.224 −0.134 0.397 0.575 |
| VASP | supercell | pbesol | 300 eV | 71 | one point | +1 | −194.81953 | −0.234 −0.123 0.492 0.635 |
| VASP | supercell | pbesol | 300 eV | 71 | one point | +1 | −194.75988 | −0.232 −0.143 0.428 0.577 |
| VASP | supercell | pbesol | 300 eV | 71 | one point | -3 | −193.84235 | −0.189 0.406 0.665 0.762 |
| VASP | supercell | pbesol | 300 eV | 71 | one point | -3 | −193.84208 | −0.189 0.408 0.668 0.764 |
| VASP | supercell | pbesol | 300 eV | 71 | one point | -3 | −193.84046 | −0.189 0.408 0.666 0.766 |
| VASP | supercell | pbesol | 300 eV | 71 | one point | -2 | −194.28929 | −0.200 0.454 0.677 0.798; −0.243 −0.191 0.498 0.725 |
| VASP | supercell | pbesol | 300 eV | 71 | one point | -2 | −194.28422 | −0.202 0.456 0.675 0.793; −0.238 −0.193 0.496 0.722 |
| VASP | supercell | pbesol | 300 eV | 71 | one point |  | −194.53590 | −0.337 −0.322 0.528 0.743; −0.314 −0.281 −0.257 0.535 |
| VASP | supercell | pbesol | 300 eV | 71 | one point |  | −194.53675 | −0.335 −0.322 0.527 0.746; −0.314 −0.283 −0.255 0.534 |
| VASP | supercell | r2scan+rvv10 | 330 eV | 72 | one point |  | −1121.19571 | −0.455 −0.350 0.549 0.761 |
| VASP | supercell | r2scan+rvv10 | 330 eV | 71 | one point | -1 | −1102.89077 | −0.524 −0.461 0.483 0.707 |
| VASP | supercell | r2scan+rvv10 | 330 eV | 71 | one point |  | −1102.35037 | −0.681 −0.660 0.510 0.744; −0.646 −0.600 −0.574 0.516 |
